# Phonons of S4 in DFT: K3AgSe2O6

Calculated with VASP (r²SCAN+rVV10) and phonopy.

## The displacements

| Run | Atom | Displacement (Å) | Energy above the undisplaced cell (meV) | Restoring force over displacement (eV/Å²) | Electronic steps |
| --- | --- | --- | --- | --- | --- |
| 1 | O 1 | 0.0200 −0.0001 0.0001 | 1.24 | 6.152 | 10 |
| 2 | O 1 | 0.0084 0.0182 0.0002 | 1.01 | 5.899 | 10 |
| 3 | O 1 | −0.0031 −0.0032 0.0195 | 4.71 | 22.160 | 10 |
| 4 | O 5 | 0.0200 −0.0001 0.0001 | 6.28 | 27.854 | 10 |
| 5 | O 5 | 0.0084 0.0182 0.0002 | 1.46 | 6.150 | 10 |
| 6 | O 5 | −0.0031 −0.0032 0.0195 | 0.24 | 7.339 | 10 |
| 7 | O 9 | 0.0200 −0.0001 0.0001 | 0.92 | 5.220 | 10 |
| 8 | O 9 | 0.0084 0.0182 0.0002 | 4.03 | 20.222 | 10 |
| 9 | O 9 | −0.0031 −0.0032 0.0195 | 1.24 | 7.351 | 10 |
| 10 | O 13 | 0.0200 −0.0001 0.0001 | 1.04 | 5.641 | 10 |
| 11 | O 13 | 0.0084 0.0182 0.0002 | 1.16 | 6.282 | 10 |
| 12 | O 13 | −0.0031 −0.0032 0.0195 | 4.26 | 20.236 | 10 |
| 13 | O 33 | 0.0200 −0.0001 0.0001 | 5.22 | 29.759 | 10 |
| 14 | O 33 | 0.0084 0.0182 0.0002 | 1.62 | 7.278 | 10 |
| 15 | O 33 | −0.0031 −0.0032 0.0195 | 0.78 | 5.648 | 10 |
| 16 | O 37 | 0.0200 −0.0001 0.0001 | 0.88 | 5.227 | 10 |
| 17 | O 37 | 0.0084 0.0182 0.0002 | 4.06 | 20.696 | 10 |
| 18 | O 37 | −0.0031 −0.0032 0.0195 | 1.32 | 5.605 | 10 |
| 19 | K 49 | 0.0200 −0.0001 0.0001 | 0.70 | 3.535 | 11 |
| 20 | K 49 | 0.0084 0.0182 0.0002 | 0.74 | 3.342 | 10 |
| 21 | K 49 | −0.0031 −0.0032 0.0195 | 0.72 | 4.560 | 10 |
| 22 | K 57 | 0.0200 −0.0001 0.0001 | 0.60 | 2.724 | 10 |
| 23 | K 57 | 0.0084 0.0182 0.0002 | 0.58 | 2.816 | 10 |
| 24 | K 57 | −0.0031 −0.0032 0.0195 | 0.39 | 2.091 | 10 |
| 25 | K 61 | 0.0200 −0.0001 0.0001 | 0.54 | 3.098 | 10 |
| 26 | K 61 | 0.0084 0.0182 0.0002 | 0.61 | 2.595 | 10 |
| 27 | K 61 | −0.0031 −0.0032 0.0195 | 0.35 | 2.108 | 10 |
| 28 | Se 73 | 0.0200 −0.0001 0.0001 | 6.77 | 39.315 | 10 |
| 29 | Se 73 | 0.0084 0.0182 0.0002 | 7.03 | 35.213 | 10 |
| 30 | Se 73 | −0.0031 −0.0032 0.0195 | 6.13 | 32.199 | 10 |
| 31 | Se 77 | 0.0200 −0.0001 0.0001 | 8.32 | 35.628 | 10 |
| 32 | Se 77 | 0.0084 0.0182 0.0002 | 7.87 | 37.369 | 10 |
| 33 | Se 77 | −0.0031 −0.0032 0.0195 | 5.59 | 32.167 | 10 |
| 34 | Ag 89 | 0.0200 −0.0001 0.0001 | 0.77 | 2.497 | 10 |
| 35 | Ag 89 | 0.0084 0.0182 0.0002 | 0.58 | 2.665 | 10 |
| 36 | Ag 89 | −0.0031 −0.0032 0.0195 | 2.20 | 8.473 | 10 |
| 37 | O 1 | −0.0200 0.0001 −0.0001 | 1.25 | 6.301 | 10 |
| 38 | O 1 | −0.0084 −0.0182 −0.0002 | 1.36 | 5.981 | 10 |
| 39 | O 1 | 0.0031 0.0032 −0.0195 | 3.74 | 20.122 | 10 |
| 40 | O 5 | −0.0200 0.0001 −0.0001 | 4.22 | 24.715 | 10 |
| 41 | O 5 | −0.0084 −0.0182 −0.0002 | 1.04 | 6.299 | 10 |
| 42 | O 5 | 0.0031 0.0032 −0.0195 | 2.61 | 6.927 | 10 |
| 43 | O 9 | −0.0200 0.0001 −0.0001 | 1.15 | 5.146 | 10 |
| 44 | O 9 | −0.0084 −0.0182 −0.0002 | 3.71 | 18.503 | 10 |
| 45 | O 9 | 0.0031 0.0032 −0.0195 | 1.62 | 6.944 | 10 |
| 46 | O 13 | −0.0200 0.0001 −0.0001 | 1.21 | 5.639 | 10 |
| 47 | O 13 | −0.0084 −0.0182 −0.0002 | 1.33 | 6.172 | 10 |
| 48 | O 13 | 0.0031 0.0032 −0.0195 | 4.24 | 22.345 | 10 |
| 49 | O 33 | −0.0200 0.0001 −0.0001 | 6.01 | 26.482 | 10 |
| 50 | O 33 | −0.0084 −0.0182 −0.0002 | 1.32 | 7.421 | 10 |
| 51 | O 33 | 0.0031 0.0032 −0.0195 | 1.47 | 5.566 | 10 |
| 52 | O 37 | −0.0200 0.0001 −0.0001 | 1.21 | 5.198 | 10 |
| 53 | O 37 | −0.0084 −0.0182 −0.0002 | 4.59 | 22.563 | 10 |
| 54 | O 37 | 0.0031 0.0032 −0.0195 | 0.94 | 5.669 | 10 |
| 55 | K 49 | −0.0200 0.0001 −0.0001 | 0.72 | 3.570 | 10 |
| 56 | K 49 | −0.0084 −0.0182 −0.0002 | 0.59 | 3.344 | 10 |
| 57 | K 49 | 0.0031 0.0032 −0.0195 | 1.09 | 4.541 | 11 |
| 58 | K 57 | −0.0200 0.0001 −0.0001 | 0.48 | 2.686 | 10 |
| 59 | K 57 | −0.0084 −0.0182 −0.0002 | 0.56 | 2.898 | 10 |
| 60 | K 57 | 0.0031 0.0032 −0.0195 | 0.43 | 2.035 | 10 |
| 61 | K 61 | −0.0200 0.0001 −0.0001 | 0.68 | 3.052 | 10 |
| 62 | K 61 | −0.0084 −0.0182 −0.0002 | 0.44 | 2.652 | 10 |
| 63 | K 61 | 0.0031 0.0032 −0.0195 | 0.48 | 2.048 | 10 |
| 64 | Se 73 | −0.0200 0.0001 −0.0001 | 8.23 | 35.745 | 10 |
| 65 | Se 73 | −0.0084 −0.0182 −0.0002 | 6.65 | 33.212 | 10 |
| 66 | Se 73 | 0.0031 0.0032 −0.0195 | 7.22 | 34.591 | 10 |
| 67 | Se 77 | −0.0200 0.0001 −0.0001 | 5.23 | 32.216 | 10 |
| 68 | Se 77 | −0.0084 −0.0182 −0.0002 | 6.62 | 35.128 | 10 |
| 69 | Se 77 | 0.0031 0.0032 −0.0195 | 7.74 | 34.530 | 10 |
| 70 | Ag 89 | −0.0200 0.0001 −0.0001 | 0.24 | 2.553 | 10 |
| 71 | Ag 89 | −0.0084 −0.0182 −0.0002 | 0.52 | 2.786 | 10 |
| 72 | Ag 89 | 0.0031 0.0032 −0.0195 | 1.16 | 8.402 | 10 |

## The run that the report quotes

```
DAV:   4    -0.981251890212E+03    0.43522E-02   -0.32233E-02  1512   0.595E-01    0.474E-01
DAV:   5    -0.981251683305E+03    0.20691E-03   -0.66023E-03  1592   0.404E-01    0.455E-01
DAV:   6    -0.981251858696E+03   -0.17539E-03   -0.26255E-03  1688   0.145E-01    0.274E-01
DAV:   7    -0.981251743828E+03    0.11487E-03   -0.45842E-04  1536   0.114E-01    0.142E-01
DAV:   8    -0.981251784971E+03   -0.41143E-04   -0.22308E-04  1488   0.462E-02    0.188E-02
DAV:   9    -0.981251788875E+03   -0.39038E-05   -0.51693E-05  1384   0.262E-02    0.964E-03
DAV:  10    -0.981251788646E+03    0.22871E-06   -0.49604E-06   720   0.121E-02
   1 F= -.98125179E+03 E0= -.98125179E+03  d E =-.143573E-13
```

```
  FREE ENERGIE OF THE ION-ELECTRON SYSTEM (eV)
  ---------------------------------------------------
  free  energy   TOTEN  =      -981.25178865 eV

  energy  without entropy=     -981.25178865  energy(sigma->0) =     -981.25178865
 POSITION                                       TOTAL-FORCE (eV/Angst)
 -----------------------------------------------------------------------------------
     10.01226      3.89990      4.43008        -0.000639      0.009526     -0.017521
      4.77575      3.93730      4.40277         0.000036      0.009331     -0.019394
      9.78968      9.12958      4.45990         0.000091      0.010008     -0.017599
      4.55317      9.16698      4.43260         0.000355      0.009627     -0.017556
      0.99520     -1.19343      9.11730        -0.039244      0.005363      0.054883
      6.23171     -1.23083      9.14460        -0.042755      0.006343      0.056203
     11.24564      3.96144      9.20173        -0.038589      0.007192      0.055038
      6.00913      3.99885      9.17443        -0.043337      0.006627      0.056077
      2.47337      4.78294      1.64352         0.013076     -0.005983      0.013588
      7.70988      4.74554      1.67083         0.003229     -0.005817      0.010664
     12.72381      9.93782      1.72796         0.005313     -0.003364      0.011110
      7.48730      9.97522      1.70066         0.007157     -0.006074      0.011010
      2.56087      1.64651      3.18646         0.005113      0.003082     -0.006521
      7.79738      1.60911      3.21376         0.003043      0.002944     -0.007861
     12.81131      6.80139      3.27089         0.004489      0.003621     -0.004132
      7.57480      6.83879      3.24359         0.003784      0.002635     -0.008265
      3.10077     -1.24115     10.68001         0.000300     -0.007831      0.020443
      8.33728     -1.27856     10.70731        -0.000807     -0.011039      0.014715
      2.87819      3.98852     10.70984         0.002289     -0.011489      0.019161
      8.11470      3.95112     10.73714        -0.002579     -0.007882      0.012803
      1.64481      3.92698      5.93818         0.041352     -0.006606     -0.057196
      6.88132      3.88958      5.96548         0.040714     -0.006481     -0.057555
     11.89525      9.08185      6.02262         0.041448     -0.006166     -0.056952
      6.65874      9.11926      5.99531         0.042172     -0.006388     -0.056963
      0.16664     -2.04939     13.41195        -0.003294      0.004016     -0.009597
      5.40315     -2.08679     13.43926        -0.008933      0.009577     -0.010274
     10.41708      3.10548     13.49639         0.075463     -0.027599     -0.014974
      5.18057      3.14288     13.46908        -0.010480      0.007242     -0.010245
      0.07913      1.08704     11.86902         0.074169     -0.000162      0.003656
      5.31565      1.04964     11.89632        -0.008969     -0.003547      0.005785
     10.32958      6.24191     11.95345        -0.004545      0.001912      0.008794
      5.09307      6.27931     11.92615        -0.004250     -0.003160      0.007311
      0.76697      1.36531      1.22950         0.032799     -0.024607      0.020995
      6.00348      1.32791      1.25680         0.023132     -0.020220      0.016267
     11.01742      6.52018      1.31393         0.030406     -0.021655      0.021621
      5.78090      6.55758      1.28663         0.025251     -0.025811      0.016993
     -0.01840      0.55250      6.29871         0.008313      0.004249     -0.009139
      5.21812      0.51510      6.32602         0.008051      0.005087     -0.008799
     10.23205      5.70738      6.38315         0.008955      0.004156     -0.008701
      4.99553      5.74478      6.35585         0.009100      0.003666     -0.008879
      1.87303      1.36824     13.82598         0.551159      0.029084      0.017597
      7.10954      1.33084     13.85328        -0.042832      0.021084     -0.017528
     12.12348      6.52312     13.91042        -0.027430      0.022583     -0.018374
      6.88696      6.56052     13.88311        -0.028084      0.025599     -0.018390
      2.65840      2.18105      8.75676        -0.007899     -0.006376      0.009767
      7.89491      2.14365      8.78407        -0.009721     -0.004129      0.006560
     12.90884      7.33592      8.84120        -0.008168     -0.005715      0.007756
      7.67233      7.37332      8.81389        -0.007927     -0.004242      0.008490
     10.39384      1.31875      3.81874         0.000779     -0.004326      0.008736
      5.15733      1.35615      3.79144         0.000289     -0.005464      0.010387
     10.17126      6.54843      3.84857         0.001125     -0.004346      0.009036
      4.93475      6.58583      3.82126        -0.000223     -0.003599      0.009831
      2.71919      1.34000     11.29134         0.009796      0.004408     -0.029084
      7.95571      1.30261     11.31859         0.011003      0.005742      0.000888
      2.49661      6.56967     11.32117        -0.001205      0.004728     -0.009228
      7.73313      6.53228     11.34842         0.000057      0.003075     -0.009011
      2.83992     -1.19743     13.67708         0.003663     -0.012252      0.000642
      8.07643     -1.23483     13.70438         0.002781      0.006945      0.000866
      2.61734      4.03225     13.70691         0.002319      0.017961      0.000962
      7.85385      3.99485     13.73421         0.005678     -0.006090      0.000497
      2.62083      1.39353      6.17725         0.003466     -0.006486      0.004245
      7.85734      1.35613      6.20455         0.003903     -0.006456      0.004734
     12.87127      6.54841      6.26169         0.005032     -0.006660      0.004340
      7.63476      6.58581      6.23438         0.005255     -0.006681      0.004594
      0.01917      1.34002      8.87823        -0.005621      0.007049     -0.001645
      5.25569      1.30262      8.90553        -0.004272      0.006781     -0.004188
     10.26962      6.49489      8.96266        -0.003489      0.006016     -0.003400
      5.03311      6.53229      8.93536        -0.003735      0.006466     -0.003636
     10.27311      3.85618      1.43300         0.006572     -0.000344     -0.006410
      5.03660      3.89358      1.40570         0.008188     -0.000082      0.010971
     10.05053      9.08585      1.46283         0.002740     -0.001938     -0.001813
      4.81402      9.12325      1.43553         0.002498     -0.000037     -0.002049
      0.22187      1.48818     13.53456        -0.738266     -0.007475     -0.010708
      5.43838      1.45092     13.56176         0.060434     -0.027191      0.024585
     10.45231      6.64320     13.61889         0.046907     -0.031499      0.020209
      5.21580      6.68060     13.59158         0.047048     -0.025486      0.022378
     10.41715      4.04179      6.09329        -0.066621      0.003535      0.038755
      5.18064      4.07920      6.06599        -0.065915      0.003964      0.039134
     10.19457      9.27147      6.12312        -0.066206      0.003386      0.038316
      4.95806      9.30887      6.09581        -0.066961      0.004201      0.038422
      2.69588     -1.38305      9.01679         0.063760     -0.003896     -0.039799
      7.93239     -1.42045      9.04410         0.067652     -0.002843     -0.035511
      2.47329      3.84663      9.04662         0.063340     -0.001584     -0.038216
      7.70981      3.80923      9.07393         0.068925     -0.003563     -0.034153
      2.43814      1.24523      1.52102        -0.052943      0.026046     -0.024420
      7.67465      1.20783      1.54833        -0.041472      0.023804     -0.022295
     12.68858      6.40010      1.60546        -0.051089      0.026358     -0.028405
      7.45207      6.43750      1.57816        -0.043509      0.026417     -0.021974
      0.27284     -1.31878     11.26490        -0.015434      0.009394     -0.026862
      5.50935     -1.35618     11.29221        -0.012446      0.003698     -0.028406
     10.52329      3.83610     11.34934        -0.014276     -0.001927     -0.020676
      5.28677      3.87350     11.32204        -0.011328      0.004099     -0.028927
      2.36716      4.05233      3.79057         0.011751     -0.003356      0.028017
      7.60367      4.01493      3.81788         0.012765     -0.003765      0.028817
     12.61761      9.20720      3.87501         0.013613     -0.004940      0.028245
      7.38109      9.24460      3.84770         0.013397     -0.003996      0.028335
 -----------------------------------------------------------------------------------
    total drift:                                0.000693     -0.000007      0.000284
```

## Frequencies at the wave vectors that the supercell holds, in THz

(0.000, 0.500, 0.000): 1.17 1.20 1.32 1.53 1.56 1.68 1.70 1.84 2.02 2.03 2.18 2.31 2.47 2.69 2.74 2.89 3.18 3.21 3.45 3.49 3.59 3.70 3.72 3.76 3.99 4.10 4.14 4.22 4.36 4.46 4.74 4.85 5.06 5.09 5.22 5.28 5.42 5.42 5.76 5.89 6.02 6.22 6.59 6.65 6.98 7.00 7.58 7.67 11.10 11.14 11.23 11.33 11.68 11.76 11.77 11.80 12.83 13.01 13.34 13.38 20.45 20.70 21.26 21.44 21.81 22.36 22.37 22.77 23.48 23.69 23.82 24.00

(0.500, −0.250, 0.000): 1.32 1.46 1.51 1.57 1.64 1.76 1.91 1.98 2.07 2.14 2.25 2.34 2.61 2.76 2.84 2.94 3.08 3.26 3.34 3.45 3.58 3.63 3.73 3.85 3.90 4.08 4.10 4.33 4.44 4.56 4.64 4.74 5.07 5.14 5.18 5.25 5.32 5.35 5.57 5.70 5.88 6.03 6.52 6.66 6.83 6.95 7.37 7.41 11.17 11.19 11.29 11.44 11.56 11.64 12.05 12.11 12.84 12.93 13.33 13.38 20.73 20.86 21.35 21.55 21.85 22.11 22.30 22.54 23.62 23.74 23.85 23.91
